# Carrier masses: Zn3Ag2As2O9, polymorph S17

The nominal charges in Zn3Ag2As2O9 are Zn +2, Ag +1, As +5 and O -2.

Band edges (VASP, r²SCAN without spin–orbit coupling; interpolated by BoltzTraP2)
| State | Share that it stands for at 300 K | k-points | Valence top (eV) | Conduction bottom (eV) | Gap (eV) | Fit's miss at held-out points (meV) |
| --- | --- | --- | --- | --- | --- | --- |
| S17 | 1.00 | 102 | 3.265 | 4.398 | 1.133 | 0.8 |

Effective masses at 300 K and a net doping of 10¹⁷ per cm³, in mₑ (BoltzTraP2; the conductivity mass is the harmonic mean of three perpendicular axes; k and [u v w], a lattice direction within 8°, refer to the cell that was run, which may be oblique and unlike the conventional one, and directions in round brackets are Cartesian in its frame; ± is the largest change with a tenth of the k-points left out)
| State | Carriers | Edge's character in the run that relaxed the cell | Edge at k | Valleys there, with spin | Band's width (eV) | Conductivity mass | Lightest | Heaviest | Density-of-states mass |
| --- | --- | --- | --- | --- | --- | --- | --- | --- | --- |
| S17 | holes | Ag d 60%, O p 36% | (0, 0, 0) | 2 | 0.05 | over 30 | 26 along (−0.31, 0.91, −0.28) | over 30 along [−1 0 1] | flat |
| S17 | electrons | O s 34%, Zn s 22%, Ag s 14%, As s 12% | (0, 0, 0) | 2 | 2.00 | 0.307 ± 0.002 | 0.30 along [0 −1 2] | 0.31 along [1 0 0] | 0.30 |

The undoped crystal, with the gap for atoms at rest widened by 2.31 eV, as the dielectric-dependent hybrid of r²SCAN widens it
| State | T (K) | Gap (eV) | N_c (per cm³) | N_v (per cm³) | Carriers of each kind (per cm³) |
| --- | --- | --- | --- | --- | --- |
| S17 | 300 | 3.45 | 4.1×10¹⁸ | 8.4×10²⁰ | 6.5×10⁻¹⁰ |
| S17 | 600 | 3.45 | 1.2×10¹⁹ | 1.7×10²¹ | 4.8×10⁵ |
| S17 | 900 | 3.45 | 2.3×10¹⁹ | 2.6×10²¹ | 5.4×10¹⁰ |

The doped crystal at 300 K with one time between collisions (none for a conductivity mass over 3, and no Hall factor across an axis with such a mass)
| State | Carriers | Hall factor at 10¹⁷, for a field along the lightest, middle and heaviest axes |
| --- | --- | --- |
| S17 | electrons | 1.00, 1.00, 1.00 |

No mobility from the Boltzmann equation
For holes: The holes' conductivity mass is over 3 electron masses, so they would go only about an atomic spacing between collisions, and band transport doesn't describe them.
For electrons: It would need the static permittivity and the elastic constants of this cell from DFT.

Wall time and hardware
VASP, r²SCAN, the density and the bands at 102 k-points, with their fit; 64 atoms; 14846 s on 16 CPUs (AMD EPYC)
BoltzTraP2, four fits of the bands with their transport sums; 64 atoms; 32 s on 4 CPUs (Intel Xeon)
BoltzTraP2, one fit with the sums for the Hall factor; 64 atoms; 15 s on 16 CPUs (Intel Xeon)
